# Local structure and the atoms' vibrations: Li2Cr2AsBr5, polymorph F2

The nominal charges in Li2Cr2AsBr5 are Li +1, Cr +3, As -3 and Br -1.

Local structure and the atoms' vibrations of polymorph F2: near contacts, from the learned potential's harmonic phonons
Polymorph F2's values are those of ordering F2-1 (Cm, 20 atoms) alone. It stands for 100% of the weight at 300 K, which is its own and that of any other orderings that weren't calculated and are assigned to it. It is periodic, so disorder among the sites isn't included.
| Pair | Contacts in the primitive cell | Mean length (Å) | Static variance (Å²) | Thermal σ² at 20 K (Å²) | At 300 K | Range of lengths (Å) | Range of σ² at 300 K |
| --- | --- | --- | --- | --- | --- | --- | --- |
| Li–Br | 22 | 2.671 | 0.0031 | 0.0124 | 0.0303 | 2.606 to 2.790 | 0.0221 to 0.0496 |
| Cr–As | 6 | 2.627 | 0.0081 | 0.0029 | 0.0081 | 2.500 to 2.691 | 0.0047 to 0.0099 |
| Cr–Br from 2.52 Å | 14 | 2.560 | 0.0014 | 0.0026 | 0.0062 | 2.524 to 2.644 | 0.0050 to 0.0095 |
| Cr–Br from 2.85 Å | 2 | 2.854 | 0.0000 | 0.0049 | 0.0193 | 2.854 to 2.854 | 0.0193 to 0.0193 |
| Cr–Br from 3.12 Å | 2 | 3.125 | 0.0000 | 0.0061 | 0.0317 | 3.125 to 3.125 | 0.0317 to 0.0317 |
| As–As | 2 | 2.614 | 0.0000 | 0.0027 | 0.0077 | 2.614 to 2.614 | 0.0077 to 0.0077 |

The atoms' vibrations in F2, where β is the reduced partition function ratio for a nominal isotope one unit heavier than the element's mean mass
| Element | Kinetic energy at 300 K (meV) | Mean force constant (N/m) | 1000 ln β per mass unit at 300 K | At 600 K |
| --- | --- | --- | --- | --- |
| Li | 42.88 | 23 | 19.98 | 5.09 |
| Cr | 41.67 | 122 | 2.11 | 0.54 |
| As | 40.48 | 103 | 0.87 | 0.22 |
| Br | 39.84 | 68 | 0.51 | 0.13 |

Limits and warnings
The motion is harmonic, so the peaks are symmetric. These values have no error bar of their own.
The potential has no spins, so magnetic order, its heat capacity and its coupling to the lattice are left out.
In F2 48% of the rms force at 600 K isn't harmonic, so its values at that temperature and above are rough.
For Li in F2 53% of the rms force isn't harmonic at 300 K, so that element's motion is rough from there.
No separate long-range electric term is added to the phonons, so the splitting of longitudinal from transverse optical modes is missing at Γ and rough near it.

Wall time and hardware
The phonons, the pair distributions and the neutron spectra together, in the learned potential, for F2 (20 atoms in the cell): 18 s on one H100 and 20 CPU cores, both shared with up to five other calculations.
